# Self-consistent phonons for S1: Ga3CoCl6

Its self-consistent runs, the preliminary ones and those for corrections included. Energies and band edges depend on the cutoff and k-points, and different programs and functionals share no zero. A gap that is reported also takes in k-points off these meshes
| Program | Functional | Cutoff (eV) | Cell | Å³/atom | k-points | Energy (eV) | Band edges on its mesh (eV) | Pressure (GPa) | Largest force (eV/Å) |
| --- | --- | --- | --- | --- | --- | --- | --- | --- | --- |
| Our DFT code | r2scan+rvv10 | 500 | Co1Ga3Cl6 | 21.218 | 12 | −23005.64184 | 4.8809 6.9777 | −0.077 | 0.0415 |
| Our DFT code | r2scan+rvv10 | 500 | Co1Ga3Cl6 | 21.204 | 12 | −23005.64199 | 4.8862 6.9909 | 0.003 | 0.0071 |
| Our DFT code | r2scan+rvv10 | 500 | Co1Ga3Cl6 | 21.204 | 34 | −23005.64203 | 4.9080 6.9688 | 0.003 | 0.0071 |
| Our DFT code | r2scan+rvv10 | 500 | Co1Ga3Cl6 | 21.204 | 24 | −23005.64202 | 4.9040 7.0192 | 0.003 | 0.0071 |
| Our DFT code | r2scan+rvv10 | 500 | Co3Ga9Cl18 | 21.549 | 8 | −69015.34111 | 4.8708 6.6828 | 0.127 | 2.2074 |
| Our DFT code | r2scan+rvv10 | 500 | Co3Ga9Cl18 | 21.549 | 8 | −69015.57850 | 4.7649 6.7301 | −0.101 | 1.5206 |
| Our DFT code | r2scan+rvv10 | 500 | Co3Ga9Cl18 | 21.549 | 8 | −69015.70165 | 4.7935 6.7134 | −0.330 | 1.8875 |
| Our DFT code | r2scan+rvv10 | 500 | Co3Ga9Cl18 | 21.549 | 8 | −69015.42860 | 4.8156 6.6205 | −0.475 | 1.9771 |
| Our DFT code | r2scan+rvv10 | 500 | Co3Ga9Cl18 | 21.549 | 8 | −69015.73895 | 4.9027 6.7131 | −0.038 | 1.5849 |
| Our DFT code | r2scan+rvv10 | 500 | Co3Ga9Cl18 | 21.549 | 8 | −69015.90813 | 4.7774 6.6954 | 0.068 | 1.4934 |
| Our DFT code | r2scan+rvv10 | 500 | Co3Ga9Cl18 | 21.549 | 8 | −69015.49571 | 4.7773 6.7476 | 0.999 | 1.8095 |
| Our DFT code | r2scan+rvv10 | 500 | Co3Ga9Cl18 | 21.549 | 8 | −69015.30698 | 4.8734 6.7646 | 0.513 | 2.0697 |
| Our DFT code | r2scan+rvv10 | 500 | Co3Ga9Cl18 | 21.549 | 8 | −69015.72401 | 4.7474 6.6633 | −0.858 | 1.6444 |
| Our DFT code | r2scan+rvv10 | 500 | Co3Ga9Cl18 | 21.549 | 8 | −69015.57713 | 4.7431 6.6356 | −0.057 | 1.2582 |
| Our DFT code | r2scan+rvv10 | 500 | Co3Ga9Cl18 | 21.549 | 8 | −69015.57065 | 4.8234 6.7146 | 0.337 | 1.6189 |
| Our DFT code | r2scan+rvv10 | 500 | Co3Ga9Cl18 | 21.549 | 8 | −69015.41180 | 4.7642 6.5877 | 0.732 | 3.0053 |
| Our DFT code | r2scan+rvv10 | 500 | Co3Ga9Cl18 | 21.549 | 8 | −69015.71495 | 4.8532 6.7101 | −0.477 | 1.7566 |
| Our DFT code | r2scan+rvv10 | 500 | Co3Ga9Cl18 | 21.549 | 8 | −69015.75883 | 4.8764 6.6816 | 0.086 | 1.4996 |
